# A shear to the peak of the stress for F1-1: Cs6KTlZn6Au4Cl24

Its self-consistent runs. A gap that is reported also takes in k-points off these meshes
| Program | Functional | Cutoff (eV) | Cell | Å³/atom | k-points | Energy (eV) | Band edges on its mesh (eV) | Pressure (GPa) | Largest force (eV/Å) |
| --- | --- | --- | --- | --- | --- | --- | --- | --- | --- |
| Our DFT code | r2scan+rvv10 | 500 | Cs6K1Tl1Zn6Au4Cl24 | 29.897 | 10 | −145739.35851 | 2.9107 6.4458 | −0.001 | 0.0017 |
| Our DFT code | r2scan+rvv10 | 500 | Cs6K1Tl1Zn6Au4Cl24 | 30.196 | 10 | −145739.34915 | 2.8230 6.3569 | −0.124 | 0.0016 |
| Our DFT code | r2scan+rvv10 | 500 | Cs6K1Tl1Zn6Au4Cl24 | 30.196 | 10 | −145739.35219 | 2.8147 6.3535 | −0.124 | 0.0012 |
| Our DFT code | r2scan+rvv10 | 500 | Cs6K1Tl1Zn6Au4Cl24 | 30.196 | 10 | −145739.35083 | 2.8162 6.3635 | −0.127 | 0.0009 |
| Our DFT code | r2scan+rvv10 | 500 | Cs6K1Tl1Zn6Au4Cl24 | 29.897 | 10 | −145739.35744 | 2.9116 6.4460 | −0.010 | 0.0022 |
| Our DFT code | r2scan+rvv10 | 500 | Cs6K1Tl1Zn6Au4Cl24 | 29.897 | 10 | −145739.35667 | 2.9061 6.4461 | 0.009 | 0.0021 |
| Our DFT code | r2scan+rvv10 | 500 | Cs6K1Tl1Zn6Au4Cl24 | 29.892 | 10 | −145739.35865 | 2.9111 6.4473 | 0.001 | 0.0017 |
| Our DFT code | r2scan+rvv10 | 500 | Cs6K1Tl1Zn6Au4Cl24 | 29.876 | 10 | −145739.29943 | 2.9268 6.4421 | 0.022 | 0.0014 |
| Our DFT code | r2scan+rvv10 | 500 | Cs6K1Tl1Zn6Au4Cl24 | 29.928 | 10 | −145739.30190 | 2.9094 6.4295 | −0.003 | 0.0012 |
| Our DFT code | r2scan+rvv10 | 500 | Cs6K1Tl1Zn6Au4Cl24 | 29.923 | 10 | −145739.30193 | 2.9111 6.4306 | −0.000 | 0.0020 |
| Our DFT code | r2scan+rvv10 | 500 | Cs6K1Tl1Zn6Au4Cl24 | 29.964 | 10 | −145739.12952 | 2.9180 6.4012 | 0.030 | 0.0020 |
| Our DFT code | r2scan+rvv10 | 500 | Cs6K1Tl1Zn6Au4Cl24 | 30.039 | 10 | −145739.13102 | 2.8943 6.3761 | 0.011 | 0.0014 |
| Our DFT code | r2scan+rvv10 | 500 | Cs6K1Tl1Zn6Au4Cl24 | 30.098 | 10 | −145739.13390 | 2.8795 6.3357 | 0.039 | 0.0018 |
| Our DFT code | r2scan+rvv10 | 500 | Cs6K1Tl1Zn6Au4Cl24 | 30.412 | 10 | −145739.15547 | 2.8143 6.2230 | 0.001 | 0.0014 |
| Our DFT code | r2scan+rvv10 | 500 | Cs6K1Tl1Zn6Au4Cl24 | 30.461 | 10 | −145739.16200 | 2.8017 6.2056 | −0.009 | 0.0020 |
| Our DFT code | r2scan+rvv10 | 500 | Cs6K1Tl1Zn6Au4Cl24 | 30.468 | 10 | −145739.16371 | 2.8045 6.2008 | −0.003 | 0.0016 |
| Our DFT code | r2scan+rvv10 | 500 | Cs6K1Tl1Zn6Au4Cl24 | 30.433 | 10 | −145739.16333 | 2.8154 6.2103 | 0.006 | 0.0009 |
| Our DFT code | r2scan+rvv10 | 500 | Cs6K1Tl1Zn6Au4Cl24 | 30.452 | 10 | −145739.16354 | 2.8091 6.2052 | −0.000 | 0.0017 |
| Our DFT code | r2scan+rvv10 | 500 | Cs6K1Tl1Zn6Au4Cl24 | 30.976 | 10 | −145738.99237 | 2.6790 6.0585 | −0.118 | 0.0016 |
| Our DFT code | r2scan+rvv10 | 500 | Cs6K1Tl1Zn6Au4Cl24 | 30.587 | 10 | −145739.01090 | 2.7981 6.1548 | −0.008 | 0.0017 |
| Our DFT code | r2scan+rvv10 | 500 | Cs6K1Tl1Zn6Au4Cl24 | 30.572 | 10 | −145739.01196 | 2.8043 6.1575 | −0.002 | 0.0012 |
| Our DFT code | r2scan+rvv10 | 500 | Cs6K1Tl1Zn6Au4Cl24 | 30.567 | 10 | −145739.01176 | 2.8047 6.1590 | −0.000 | 0.0026 |
| Our DFT code | r2scan+rvv10 | 500 | Cs6K1Tl1Zn6Au4Cl24 | 30.680 | 10 | −145738.82326 | 2.7892 6.1115 | 0.015 | 0.0014 |
| Our DFT code | r2scan+rvv10 | 500 | Cs6K1Tl1Zn6Au4Cl24 | 30.697 | 10 | −145738.82178 | 2.7753 6.1059 | 0.009 | 0.0018 |
| Our DFT code | r2scan+rvv10 | 500 | Cs6K1Tl1Zn6Au4Cl24 | 30.724 | 10 | −145738.82218 | 2.7653 6.0990 | −0.001 | 0.0013 |
| Our DFT code | r2scan+rvv10 | 500 | Cs6K1Tl1Zn6Au4Cl24 | 30.874 | 10 | −145738.61359 | 2.6891 6.0570 | 0.057 | 0.0017 |
| Our DFT code | r2scan+rvv10 | 500 | Cs6K1Tl1Zn6Au4Cl24 | 31.045 | 10 | −145738.63273 | 2.5869 6.0155 | −0.049 | 0.0011 |
| Our DFT code | r2scan+rvv10 | 500 | Cs6K1Tl1Zn6Au4Cl24 | 31.495 | 10 | −145738.60648 | 2.4223 5.8806 | −0.205 | 0.0010 |
| Our DFT code | r2scan+rvv10 | 500 | Cs6K1Tl1Zn6Au4Cl24 | 31.179 | 10 | −145738.63573 | 2.5417 5.9662 | −0.103 | 0.0011 |
| Our DFT code | r2scan+rvv10 | 500 | Cs6K1Tl1Zn6Au4Cl24 | 31.152 | 10 | −145738.63649 | 2.5511 5.9709 | −0.094 | 0.0013 |
| Our DFT code | r2scan+rvv10 | 500 | Cs6K1Tl1Zn6Au4Cl24 | 30.967 | 10 | −145738.64104 | 2.6246 5.9837 | −0.044 | 0.0015 |
| Our DFT code | r2scan+rvv10 | 500 | Cs6K1Tl1Zn6Au4Cl24 | 30.801 | 10 | −145738.63957 | 2.6836 5.9973 | 0.003 | 0.0018 |
| Our DFT code | r2scan+rvv10 | 500 | Cs6K1Tl1Zn6Au4Cl24 | 30.800 | 10 | −145738.64222 | 2.6778 6.0049 | 0.005 | 0.0010 |
| Our DFT code | r2scan+rvv10 | 500 | Cs6K1Tl1Zn6Au4Cl24 | 30.817 | 10 | −145738.64425 | 2.6659 6.0070 | −0.003 | 0.0012 |
| Our DFT code | r2scan+rvv10 | 500 | Cs6K1Tl1Zn6Au4Cl24 | 30.814 | 10 | −145738.64461 | 2.6671 6.0087 | −0.001 | 0.0021 |
| Our DFT code | r2scan+rvv10 | 500 | Cs6K1Tl1Zn6Au4Cl24 | 30.646 | 10 | −145738.92143 | 2.7878 6.1295 | −0.009 | 0.0022 |
| Our DFT code | r2scan+rvv10 | 500 | Cs6K1Tl1Zn6Au4Cl24 | 30.622 | 10 | −145738.92154 | 2.7962 6.1355 | −0.001 | 0.0013 |
| Our DFT code | r2scan+rvv10 | 500 | Cs6K1Tl1Zn6Au4Cl24 | 30.800 | 10 | −145738.71845 | 2.7328 6.0734 | 0.024 | 0.0014 |
| Our DFT code | r2scan+rvv10 | 500 | Cs6K1Tl1Zn6Au4Cl24 | 30.874 | 10 | −145738.71898 | 2.6997 6.0560 | 0.002 | 0.0014 |
| Our DFT code | r2scan+rvv10 | 500 | Cs6K1Tl1Zn6Au4Cl24 | 30.947 | 10 | −145738.66774 | 2.6598 6.0404 | 0.008 | 0.0016 |
| Our DFT code | r2scan+rvv10 | 500 | Cs6K1Tl1Zn6Au4Cl24 | 30.967 | 10 | −145738.66788 | 2.6533 6.0350 | 0.000 | 0.0012 |
